# A search for the first reaction for S2: MnSnOF6

Its self-consistent runs, the preliminary ones and those for corrections included. Energies and band edges depend on the cutoff and k-points, and different programs and functionals share no zero
| Program | Functional | Cutoff (eV) | Cell | Å³/atom | k-points | Energy (eV) | Pressure (GPa) | Largest force (eV/Å) |
| --- | --- | --- | --- | --- | --- | --- | --- | --- |
| VASP | r2scan+rvv10 (spin) | 500 | O8 | 12.975 | 12 | −45.84282 |  | 0.6843 |
| VASP | r2scan+rvv10 (spin) | 600 | O8 | 16.454 | 12 | −46.56325 | 0.070 | 0.0352 |
| VASP | r2scan+rvv10 (spin) | 600 | O8 | 16.393 | 9 | −46.56359 | 0.007 | 0.0042 |
| VASP | r2scan+rvv10 | 500 | O8 | 16.393 | 9 | −40.87265 |  | 0.2181 |
| VASP | r2scan+rvv10 (spin) | 500 | O8 | 16.393 | 9 | −46.54343 |  | 0.1065 |
| VASP | r2scan+rvv10 (spin) | 500 | O8 | 16.393 | 9 | −46.54144 |  | 0.0978 |
| VASP | r2scan+rvv10 (spin) | 500 | O16 | 16.393 | 9 | −93.06972 |  | 0.0945 |
| VASP | r2scan+rvv10 (spin) | 500 | O16 | 16.393 | 10 | −93.08538 |  | 0.0902 |
| VASP | r2scan+rvv10 (spin) | 600 | O8 | 16.393 | 26 | −46.56325 | −0.108 | 0.0045 |
| VASP | r2scan+rvv10 (spin) | 500 | O8 | 12.975 | 24 | −45.84319 |  | 0.6848 |
| VASP | r2scan+rvv10 (spin) | 500 | O8 | 12.975 | 24 | −46.15198 |  | 0.6853 |
| VASP | r2scan+rvv10 (spin) | 500 | O16 | 12.975 | 22 | −92.15458 |  | 0.7489 |
| VASP | r2scan+rvv10 (spin) | 500 | Mn2F6 | 13.668 | 17 | −71.84267 |  | 0.0373 |
| VASP | r2scan+rvv10 (spin) | 600 | Mn2F6 | 12.474 | 24 | −71.87830 | 0.064 | 0.0153 |
| VASP | r2scan+rvv10 (spin) | 600 | Mn2F6 | 12.378 | 17 | −71.90094 | −0.024 | 0.0120 |
| VASP | r2scan+rvv10 (spin) | 600 | Mn2F6 | 12.378 | 68 | −71.89097 | 0.122 | 0.0817 |
| VASP | r2scan+rvv10 (spin) | 500 | Mn2F6 | 12.378 | 44 | −71.58267 |  | 1.0577 |
| VASP | r2scan+rvv10 (spin) | 500 | Mn2F6 | 12.378 | 44 | −71.88556 |  | 0.0838 |
| VASP | r2scan+rvv10 (spin) | 500 | Mn4F12 | 12.378 | 26 | −143.61749 |  | 0.4294 |
| VASP | r2scan+rvv10 (spin) | 500 | Mn4F12 | 12.378 | 26 | −143.23632 |  | 0.9009 |
| VASP | r2scan+rvv10 (spin) | 500 | Mn4F12 | 12.378 | 25 | −143.51245 |  | 0.4995 |
| VASP | r2scan+rvv10 (spin) | 500 | Mn2F6 | 12.378 | 46 | −71.87710 |  | 0.0594 |
| VASP | r2scan+rvv10 (spin) | 500 | Mn4F12 | 12.378 | 25 | −143.51785 |  | 0.5376 |
| VASP | r2scan+rvv10 (spin) | 500 | Mn2F6 | 12.378 | 46 | −71.87852 |  | 0.0607 |
| VASP | r2scan+rvv10 (spin) | 600 | Mn2F6 | 11.723 | 17 | −71.80480 | −0.010 | 0.0059 |
| VASP | r2scan+rvv10 (spin) | 600 | Mn2F6 | 12.378 | 150 | −71.89232 | 0.125 | 0.0358 |
| VASP | r2scan+rvv10 (spin) | 500 | Sn1F4 | 13.964 | 12 | −48.78320 |  | 0.0915 |
| VASP | r2scan+rvv10 | 600 | Sn1F4 | 12.741 | 12 | −48.84152 | 0.054 | 0.0198 |
| VASP | r2scan+rvv10 | 600 | Sn1F4 | 12.714 | 12 | −48.84157 | 0.004 | 0.0015 |
| VASP | r2scan+rvv10 | 600 | Sn1F4 | 12.714 | 38 | −48.84149 | −0.035 | 0.0012 |
| VASP | r2scan+rvv10 (spin) | 500 | Mn2O4 | 9.216 | 24 | −67.52365 |  | 0.0808 |
| VASP | r2scan+rvv10 (spin) | 600 | Mn2O4 | 9.145 | 24 | −67.55967 | 0.190 | 0.0027 |
| VASP | r2scan+rvv10 (spin) | 600 | Mn2O4 | 9.145 | 84 | −67.56318 | 0.190 | 0.0009 |
| VASP | r2scan+rvv10 | 500 | Mn2O4 | 9.145 | 36 | −64.30268 |  | 0.3755 |
| VASP | r2scan+rvv10 (spin) | 500 | Mn2O4 | 9.145 | 36 | −67.52875 |  | 0.0042 |
| VASP | r2scan+rvv10 (spin) | 500 | Mn2O4 | 9.145 | 36 | −67.63208 |  | 0.0850 |
| VASP | r2scan+rvv10 (spin) | 500 | Mn4O8 | 9.145 | 20 | −135.22481 |  | 0.2876 |
| VASP | r2scan+rvv10 (spin) | 500 | Mn2O4 | 9.145 | 40 | −67.52808 |  | 0.0040 |
| VASP | r2scan+rvv10 (spin) | 500 | Mn4O8 | 9.145 | 30 | −135.19733 |  | 0.1274 |
| VASP | r2scan+rvv10 (spin) | 500 | Mn2O4 | 9.145 | 39 | −67.52843 |  | 0.0042 |
| VASP | r2scan+rvv10 (spin) | 500 | Mn4O8 | 9.145 | 26 | −135.25944 |  | 0.0904 |
| VASP | r2scan+rvv10 (spin) | 500 | Mn4O8 | 9.145 | 36 | −135.24292 |  | 0.0985 |
| VASP | r2scan+rvv10 (spin) | 500 | Mn2O4 | 9.145 | 46 | −67.52791 |  | 0.0040 |
| VASP | r2scan+rvv10 (spin) | 600 | Mn4O8 | 9.107 | 8 | −135.30202 | 0.198 | 0.0148 |
| VASP | r2scan+rvv10 (spin) | 600 | Mn2O4 | 9.145 | 84 | −67.66625 | −1.633 | 0.0807 |
| VASP | r2scan+rvv10 | 600 | O1H2 | 650.000 | 1 | −15.06425 | −0.002 | 0.0013 |
| VASP | r2scan+rvv10 | 600 | O1H2 | 650.000 | 1 | −15.06427 | −0.002 | 0.0012 |
| VASP | r2scan+rvv10 (spin) | 500 | H24O12 | 7.553 | 6 | −189.25167 |  | 0.1471 |
| VASP | r2scan+rvv10 | 600 | H24O12 | 7.623 | 6 | −189.36414 | 0.038 | 0.0126 |
| VASP | r2scan+rvv10 | 600 | H24O12 | 7.623 | 16 | −189.36403 | −0.232 | 0.0126 |
| VASP | r2scan+rvv10 (spin) | 500 | H24O12 | 7.799 | 6 | −189.14530 |  | 0.1302 |
| VASP | r2scan+rvv10 | 600 | H24O12 | 7.701 | 6 | −189.29033 | 0.054 | 0.0072 |
| VASP | r2scan+rvv10 | 600 | H24O12 | 7.701 | 18 | −189.29000 | −0.189 | 0.0077 |
| VASP | r2scan+rvv10 (spin) | 500 | H8O4 | 6.227 | 12 | −63.04217 |  | 0.1829 |
| VASP | r2scan+rvv10 | 600 | H8O4 | 6.065 | 12 | −63.09342 | 0.128 | 0.0228 |
| VASP | r2scan+rvv10 | 600 | H8O4 | 6.065 | 40 | −63.09322 | −0.156 | 0.0229 |
| VASP | r2scan+rvv10 (spin) | 500 | Mn2H8O4F8 | 12.096 | 9 | −144.90885 |  | 0.2421 |
| VASP | r2scan+rvv10 (spin) | 600 | Mn2H8O4F8 | 9.470 | 7 | −145.35546 | 0.034 | 0.0194 |
| VASP | r2scan+rvv10 (spin) | 600 | Mn2H8O4F8 | 9.476 | 9 | −145.35480 | 0.052 | 0.0042 |
| VASP | r2scan+rvv10 | 500 | Mn2H8O4F8 | 9.476 | 9 | −139.58523 |  | 0.6251 |
| VASP | r2scan+rvv10 (spin) | 500 | Mn2H8O4F8 | 9.476 | 9 | −145.30450 |  | 0.0560 |
| VASP | r2scan+rvv10 (spin) | 500 | Mn2H8O4F8 | 9.476 | 9 | −145.30515 |  | 0.0581 |
| VASP | r2scan+rvv10 (spin) | 600 | Mn2H8O4F8 | 9.495 | 9 | −145.35562 | 0.003 | 0.0065 |
| VASP | r2scan+rvv10 (spin) | 500 | Mn2H8O4F8 | 12.096 | 21 | −144.90730 |  | 0.2419 |
| VASP | r2scan+rvv10 (spin) | 500 | Mn2H8O4F8 | 12.096 | 21 | −144.90691 |  | 0.2402 |
| VASP | r2scan+rvv10 (spin) | 500 | Mn2O4 | 9.253 | 18 | −67.52292 |  | 0.0114 |
| VASP | r2scan+rvv10 (spin) | 600 | Mn2O4 | 9.175 | 18 | −67.55778 | 0.275 | 0.0005 |
| VASP | r2scan+rvv10 (spin) | 600 | Mn2O4 | 9.175 | 54 | −67.55910 | 0.184 | 0.0011 |
| VASP | r2scan+rvv10 | 500 | Mn2O4 | 9.175 | 26 | −64.34221 |  | 0.2626 |
| VASP | r2scan+rvv10 (spin) | 500 | Mn2O4 | 9.175 | 26 | −67.52612 |  | 0.0024 |
| VASP | r2scan+rvv10 (spin) | 500 | Mn2O4 | 9.175 | 26 | −67.63967 |  | 0.0389 |
| VASP | r2scan+rvv10 (spin) | 500 | Mn4O8 | 9.175 | 13 | −135.23082 |  | 0.3011 |
| VASP | r2scan+rvv10 (spin) | 500 | Mn4O8 | 9.175 | 20 | −135.19635 |  | 0.1008 |
| VASP | r2scan+rvv10 (spin) | 500 | Mn4O8 | 9.175 | 16 | −135.24949 |  | 0.0899 |
| VASP | r2scan+rvv10 (spin) | 500 | Mn4O8 | 9.175 | 32 | −135.26540 |  | 0.0793 |
| VASP | r2scan+rvv10 (spin) | 500 | Mn2O4 | 9.175 | 30 | −67.52633 |  | 0.0033 |
| VASP | r2scan+rvv10 (spin) | 500 | Mn2O4 | 10.470 | 33 | −66.82555 |  | 0.4854 |
| VASP | r2scan+rvv10 (spin) | 500 | Mn2O4 | 10.470 | 33 | −66.86785 |  | 0.4736 |
| VASP | r2scan+rvv10 (spin) | 500 | Mn4O8 | 10.470 | 18 | −133.70891 |  | 0.5260 |
| VASP | r2scan+rvv10 (spin) | 600 | Mn4O8 | 9.128 | 6 | −135.30374 | 0.024 | 0.0062 |
| VASP | r2scan+rvv10 (spin) | 600 | Mn2O4 | 9.175 | 54 | −67.67277 | −1.566 | 0.0435 |
| VASP | r2scan+rvv10 (spin) | 500 | Mn1O2H6F6 | 8.457 | 12 | −92.03798 |  | 0.0776 |
| VASP | r2scan+rvv10 (spin) | 600 | Mn1O2H6F6 | 8.461 | 7 | −92.07702 | 0.016 | 0.0046 |
| VASP | r2scan+rvv10 | 500 | Mn1O2H6F6 | 8.461 | 12 | −89.01037 |  | 0.0789 |
| VASP | r2scan+rvv10 (spin) | 500 | Mn1O2H6F6 | 8.461 | 12 | −92.03974 |  | 0.0498 |
| VASP | r2scan+rvv10 (spin) | 500 | Mn2O4H12F12 | 8.461 | 11 | −184.10843 |  | 0.0499 |
| VASP | r2scan+rvv10 (spin) | 600 | Mn1O2H6F6 | 8.461 | 27 | −92.07701 | −0.105 | 0.0038 |
